# A comparison of methods: CaTi2V4O15 (part 2 of 2)

The nominal charges in CaTi2V4O15 are Ca +2, Ti +4, V +5 and O -2.

VASP's OUTCAR for polymorph S35, relaxed in r2SCAN+D3(BJ)
  FREE ENERGIE OF THE ION-ELECTRON SYSTEM (eV)
  ---------------------------------------------------
  free  energy   TOTEN  =      -522.42923820 eV
  energy  without entropy=     -522.42923820  energy(sigma->0) =     -522.42923820
 Edisp (eV)   -3.95511
  in kB      -9.99031    -9.91934    -9.99408    -0.02323    -0.05095    -0.06668
  external pressure =       -9.97 kB  Pullay stress =        0.00 kB
 VOLUME and BASIS-vectors are now :
 -----------------------------------------------------------------------------
  energy-cutoff  :      600.00
  volume of cell :      541.82
      direct lattice vectors                 reciprocal lattice vectors
     5.153511454  0.004600701 -0.001871866     0.194110807 -0.073305383  0.008019012
     2.574353119  6.816646258 -0.001608015    -0.000137857  0.146747319 -0.018862139
     0.111575429  1.983184065 15.428343697     0.000023536  0.000006401  0.064814779
  length of vectors
     5.153513848  7.286560422 15.555682478     0.207646308  0.147954638  0.064814783

VASP's OUTCAR for polymorph S35, relaxed in r2SCAN+D4
  FREE ENERGIE OF THE ION-ELECTRON SYSTEM (eV)
  ---------------------------------------------------
  free  energy   TOTEN  =      -521.51435167 eV
  energy  without entropy=     -521.51435167  energy(sigma->0) =     -521.51435167
  Edisp (eV):   -3.02314
  in kB      -9.49579    -9.53365    -9.48793     0.01305     0.01920     0.02668
  external pressure =       -9.51 kB  Pullay stress =        0.00 kB
 VOLUME and BASIS-vectors are now :
 -----------------------------------------------------------------------------
  energy-cutoff  :      600.00
  volume of cell :      544.68
      direct lattice vectors                 reciprocal lattice vectors
     5.164061036  0.010596134 -0.002295741     0.193800503 -0.073541623  0.008001599
     2.587556735  6.818596771 -0.002389896    -0.000309506  0.146768610 -0.018786440
     0.112858337  1.981728681 15.480348103     0.000028693  0.000011752  0.064596317
  length of vectors
     5.164072417  7.293059543 15.607086947     0.207439222  0.147966384  0.064596324

VASP's OUTCAR for polymorph S35, relaxed in r2SCAN+rVV10
  FREE ENERGIE OF THE ION-ELECTRON SYSTEM (eV)
  ---------------------------------------------------
  free  energy   TOTEN  =      -508.29459381 eV
  energy  without entropy=     -508.29459381  energy(sigma->0) =     -508.29459381
  in kB      -9.14857    -9.22951    -8.96932    -0.06813    -0.06416     0.06305
  external pressure =       -9.12 kB  Pullay stress =        0.00 kB
 VOLUME and BASIS-vectors are now :
 -----------------------------------------------------------------------------
  energy-cutoff  :      600.00
  volume of cell :      539.42
      direct lattice vectors                 reciprocal lattice vectors
     5.143753628 -0.008116747  0.021061604     0.194489963  0.072804089  0.008664176
    -2.552592231  6.821522157 -0.020906408     0.000154898  0.146710150  0.018709393
     0.049085913 -1.962108755 15.385515880    -0.000266032  0.000099692  0.065009758
  length of vectors
     5.143803151  7.283497011 15.510202420     0.207850545  0.147898389  0.065010379

VASP's OUTCAR for polymorph S30, relaxed in r2SCAN+D3(BJ)
  FREE ENERGIE OF THE ION-ELECTRON SYSTEM (eV)
  ---------------------------------------------------
  free  energy   TOTEN  =      -522.31450616 eV
  energy  without entropy=     -522.31450616  energy(sigma->0) =     -522.31450616
 Edisp (eV)   -3.89273
  in kB      -8.98155    -8.90606    -8.73463    -0.01009     0.16021     0.00872
  external pressure =       -8.87 kB  Pullay stress =        0.00 kB
 VOLUME and BASIS-vectors are now :
 -----------------------------------------------------------------------------
  energy-cutoff  :      600.00
  volume of cell :      545.11
      direct lattice vectors                 reciprocal lattice vectors
     3.633631838  0.000575451  0.000083914     0.275217760 -0.067192055 -0.016102537
     1.815839891  7.439421204 -0.007366137    -0.000020884  0.134406943 -0.017384971
     1.816542975  2.608352451 20.163550955    -0.000001153  0.000049381  0.049588155
  length of vectors
     3.633631885  7.657827148 20.412548053     0.283758488  0.135526617  0.049588180

VASP's OUTCAR for polymorph S30, relaxed in r2SCAN+D4
  FREE ENERGIE OF THE ION-ELECTRON SYSTEM (eV)
  ---------------------------------------------------
  free  energy   TOTEN  =      -521.45112154 eV
  energy  without entropy=     -521.45112154  energy(sigma->0) =     -521.45112154
  Edisp (eV):   -3.01796
  in kB      -8.39552    -8.33512    -8.20973    -0.00783     0.09036     0.00663
  external pressure =       -8.31 kB  Pullay stress =        0.00 kB
 VOLUME and BASIS-vectors are now :
 -----------------------------------------------------------------------------
  energy-cutoff  :      600.00
  volume of cell :      547.26
      direct lattice vectors                 reciprocal lattice vectors
     3.633128298  0.000568209  0.000123092     0.275255916 -0.067006480 -0.016129299
     1.815573638  7.461101757 -0.012076199    -0.000020373  0.134005452 -0.017279805
     1.816503586  2.603147635 20.185352725    -0.000001691  0.000080579  0.049530634
  length of vectors
     3.633128345  7.678834085 20.433416932     0.283753136  0.135114963  0.049530699

VASP's OUTCAR for polymorph S30, relaxed in r2SCAN+rVV10
  FREE ENERGIE OF THE ION-ELECTRON SYSTEM (eV)
  ---------------------------------------------------
  free  energy   TOTEN  =      -508.22853436 eV
  energy  without entropy=     -508.22853436  energy(sigma->0) =     -508.22853436
  in kB      -8.08768    -8.97682    -8.91606    -0.10473     0.43191    -0.02510
  external pressure =       -8.66 kB  Pullay stress =        0.00 kB
 VOLUME and BASIS-vectors are now :
 -----------------------------------------------------------------------------
  energy-cutoff  :      600.00
  volume of cell :      542.99
      direct lattice vectors                 reciprocal lattice vectors
     3.632663083  0.000647263  0.002477884     0.275303045 -0.067447477 -0.015961539
     1.817153269  7.414100274  0.012872826    -0.000012230  0.134911187 -0.017311500
     1.803268392  2.587939223 20.166934879    -0.000033818 -0.000077828  0.049599129
  length of vectors
     3.632663986  7.633550589 20.412115734     0.283893817  0.136017340  0.049599201

VASP's OUTCAR for polymorph S119, relaxed in r2SCAN+D3(BJ)
  FREE ENERGIE OF THE ION-ELECTRON SYSTEM (eV)
  ---------------------------------------------------
  free  energy   TOTEN  =      -260.86692193 eV
  energy  without entropy=     -260.86692193  energy(sigma->0) =     -260.86692193
 Edisp (eV)   -1.65939
  in kB      -7.89334    -8.99805    -7.80715     0.00000     0.00000    -0.02455
  external pressure =       -8.23 kB  Pullay stress =        0.00 kB
 VOLUME and BASIS-vectors are now :
 -----------------------------------------------------------------------------
  energy-cutoff  :      600.00
  volume of cell :      321.14
      direct lattice vectors                 reciprocal lattice vectors
    -0.000000000 -3.609981039  0.000000000    -0.098491464 -0.277009765 -0.010891956
    -5.077674479  1.804990520  0.009878080    -0.196982927 -0.000000000 -0.021783913
     1.937857058  0.000000000-17.523241187    -0.000111042 -0.000000000 -0.057079348
  length of vectors
     3.609981039  5.388957828 17.630067263     0.294199954  0.198183785  0.057079456

VASP's OUTCAR for polymorph S119, relaxed in r2SCAN+D4
  FREE ENERGIE OF THE ION-ELECTRON SYSTEM (eV)
  ---------------------------------------------------
  free  energy   TOTEN  =      -260.50517505 eV
  energy  without entropy=     -260.50517505  energy(sigma->0) =     -260.50517505
  Edisp (eV):   -1.28778
  in kB      -7.25487    -7.50640    -6.71183    -0.00000     0.00000     0.27586
  external pressure =       -7.16 kB  Pullay stress =        0.00 kB
 VOLUME and BASIS-vectors are now :
 -----------------------------------------------------------------------------
  energy-cutoff  :      600.00
  volume of cell :      323.23
      direct lattice vectors                 reciprocal lattice vectors
    -0.000000000 -3.615888790  0.000000000    -0.097934468 -0.276557178 -0.010712312
    -5.105488995  1.807944395  0.000312622    -0.195868936 -0.000000000 -0.021424624
     1.915191355  0.000000000-17.509128270    -0.000003497 -0.000000000 -0.057113449
  length of vectors
     3.615888790  5.416150008 17.613560989     0.293580971  0.197037191  0.057113449

VASP's OUTCAR for polymorph S119, relaxed in r2SCAN+rVV10
  FREE ENERGIE OF THE ION-ELECTRON SYSTEM (eV)
  ---------------------------------------------------
  free  energy   TOTEN  =      -253.70501733 eV
  energy  without entropy=     -253.70501733  energy(sigma->0) =     -253.70501733
  in kB      -7.12535    -7.14863    -7.07222    -0.00000    -0.00000    -0.25990
  external pressure =       -7.12 kB  Pullay stress =        0.00 kB
 VOLUME and BASIS-vectors are now :
 -----------------------------------------------------------------------------
  energy-cutoff  :      600.00
  volume of cell :      318.54
      direct lattice vectors                 reciprocal lattice vectors
     0.000000000 -3.609674704 -0.000000000    -0.099067836 -0.277033274 -0.010094849
    -5.050338411  1.804837352  0.032303290    -0.198135672  0.000000000 -0.020189699
     1.781673619 -0.000000000-17.484812575    -0.000366057  0.000000000 -0.057229792
  length of vectors
     3.609674704  5.363245234 17.575352959     0.294387121  0.199161664  0.057230963

VASP's OUTCAR for CaV2O6, relaxed in r2SCAN+D3(BJ)
  FREE ENERGIE OF THE ION-ELECTRON SYSTEM (eV)
  ---------------------------------------------------
  free  energy   TOTEN  =      -106.46834410 eV
  energy  without entropy=     -106.46834410  energy(sigma->0) =     -106.46834410
 Edisp (eV)   -0.74464
  in kB      -7.04203    -6.81628    -7.02957     0.00000     0.00000     0.17577
  external pressure =       -6.96 kB  Pullay stress =        0.00 kB
 VOLUME and BASIS-vectors are now :
 -----------------------------------------------------------------------------
  energy-cutoff  :      600.00
  volume of cell :      122.06
      direct lattice vectors                 reciprocal lattice vectors
     0.000000000 -3.630210653  0.000000000    -0.102040336 -0.275466108 -0.027077541
    -4.898666436  1.815105326 -0.005112346    -0.204080672 -0.000000000 -0.054155083
     1.820865101  0.000000000 -6.861837463     0.000152048 -0.000000000 -0.145693212
  length of vectors
     3.630210653  5.224133070  7.099321312     0.295003390  0.211143775  0.145693291

VASP's OUTCAR for CaV2O6, relaxed in r2SCAN+D4
  FREE ENERGIE OF THE ION-ELECTRON SYSTEM (eV)
  ---------------------------------------------------
  free  energy   TOTEN  =      -106.29541764 eV
  energy  without entropy=     -106.29541764  energy(sigma->0) =     -106.29541764
  Edisp (eV):   -0.56480
  in kB      -6.88856    -6.96943    -7.05542     0.00000     0.00000     0.09360
  external pressure =       -6.97 kB  Pullay stress =        0.00 kB
 VOLUME and BASIS-vectors are now :
 -----------------------------------------------------------------------------
  energy-cutoff  :      600.00
  volume of cell :      123.27
      direct lattice vectors                 reciprocal lattice vectors
    -0.000000000 -3.631158162  0.000000000    -0.101187632 -0.275394228 -0.026607032
    -4.934737196  1.815579081 -0.025017017    -0.202375264 -0.000000000 -0.053214063
     1.806452236  0.000000000 -6.870011880     0.000736946 -0.000000000 -0.145366378
  length of vectors
     3.631158162  5.258192127  7.103543687     0.294599477  0.209254591  0.145368246

VASP's OUTCAR for CaV2O6, relaxed in r2SCAN+rVV10
  FREE ENERGIE OF THE ION-ELECTRON SYSTEM (eV)
  ---------------------------------------------------
  free  energy   TOTEN  =      -103.55514478 eV
  energy  without entropy=     -103.55514478  energy(sigma->0) =     -103.55514478
  in kB      -7.74569    -7.51384    -7.74159    -0.00000    -0.00000    -0.17788
  external pressure =       -7.67 kB  Pullay stress =        0.00 kB
 VOLUME and BASIS-vectors are now :
 -----------------------------------------------------------------------------
  energy-cutoff  :      600.00
  volume of cell :      121.53
      direct lattice vectors                 reciprocal lattice vectors
    -0.000000000 -3.629875243  0.000000000    -0.102423204 -0.275491562 -0.026609031
    -4.889652897  1.814937621  0.030587881    -0.204846407  0.000000000 -0.053218062
     1.781827253  0.000000000 -6.858590808    -0.000913572  0.000000000 -0.146039887
  length of vectors
     3.629875243  5.215710847  7.086266735     0.295117187  0.211646433  0.146042745

VASP's OUTCAR for V2O5, relaxed in r2SCAN+D3(BJ)
  FREE ENERGIE OF THE ION-ELECTRON SYSTEM (eV)
  ---------------------------------------------------
  free  energy   TOTEN  =      -160.37072465 eV
  energy  without entropy=     -160.37072465  energy(sigma->0) =     -160.37072465
 Edisp (eV)   -1.11687
  in kB     -10.65473   -10.69574   -10.34014     0.00000     0.00000     0.00000
  external pressure =      -10.56 kB  Pullay stress =        0.00 kB
 VOLUME and BASIS-vectors are now :
 -----------------------------------------------------------------------------
  energy-cutoff  :      600.00
  volume of cell :      174.29
      direct lattice vectors                 reciprocal lattice vectors
    -3.535305680  0.000000000  0.000000000    -0.282860972 -0.000000000 -0.000000000
     0.000000000  0.000000000 -4.272033685    -0.000000000 -0.000000000 -0.234080551
     0.000000000-11.540310343  0.000000000    -0.000000000 -0.086652782 -0.000000000
  length of vectors
     3.535305680  4.272033685 11.540310343     0.282860972  0.234080551  0.086652782

VASP's OUTCAR for V2O5, relaxed in r2SCAN+D4
  FREE ENERGIE OF THE ION-ELECTRON SYSTEM (eV)
  ---------------------------------------------------
  free  energy   TOTEN  =      -160.18665483 eV
  energy  without entropy=     -160.18665483  energy(sigma->0) =     -160.18665483
  Edisp (eV):   -0.93181
  in kB      -9.34312    -9.37635    -8.94200     0.00000     0.00000     0.00000
  external pressure =       -9.22 kB  Pullay stress =        0.00 kB
 VOLUME and BASIS-vectors are now :
 -----------------------------------------------------------------------------
  energy-cutoff  :      600.00
  volume of cell :      174.49
      direct lattice vectors                 reciprocal lattice vectors
    -3.535628719  0.000000000  0.000000000    -0.282835128  0.000000000  0.000000000
     0.000000000  0.000000000 -4.276125039     0.000000000  0.000000000 -0.233856585
     0.000000000-11.541016881  0.000000000     0.000000000 -0.086647477  0.000000000
  length of vectors
     3.535628719  4.276125039 11.541016881     0.282835128  0.233856585  0.086647477

VASP's OUTCAR for V2O5, relaxed in r2SCAN+rVV10
  FREE ENERGIE OF THE ION-ELECTRON SYSTEM (eV)
  ---------------------------------------------------
  free  energy   TOTEN  =      -155.91181143 eV
  energy  without entropy=     -155.91181143  energy(sigma->0) =     -155.91181143
  in kB     -10.19031    -9.35484    -9.31361     0.00000     0.00000     0.00000
  external pressure =       -9.62 kB  Pullay stress =        0.00 kB
 VOLUME and BASIS-vectors are now :
 -----------------------------------------------------------------------------
  energy-cutoff  :      600.00
  volume of cell :      172.79
      direct lattice vectors                 reciprocal lattice vectors
    -3.536481985  0.000000000  0.000000000    -0.282766887 -0.000000000 -0.000000000
     0.000000000  0.000000000 -4.226377861    -0.000000000 -0.000000000 -0.236609227
     0.000000000-11.560478316  0.000000000    -0.000000000 -0.086501611 -0.000000000
  length of vectors
     3.536481985  4.226377861 11.560478316     0.282766887  0.236609227  0.086501611

VASP's OUTCAR for TiO2 (Pbcn), relaxed in r2SCAN+D3(BJ)
  FREE ENERGIE OF THE ION-ELECTRON SYSTEM (eV)
  ---------------------------------------------------
  free  energy   TOTEN  =      -150.32386405 eV
  energy  without entropy=     -150.32386405  energy(sigma->0) =     -150.32386405
 Edisp (eV)   -1.44034
  in kB     -12.14710   -12.18939   -12.18871     0.00000     0.00000     0.00000
  external pressure =      -12.18 kB  Pullay stress =        0.00 kB
 VOLUME and BASIS-vectors are now :
 -----------------------------------------------------------------------------
  energy-cutoff  :      600.00
  volume of cell :      121.56
      direct lattice vectors                 reciprocal lattice vectors
    -4.532531977  0.000000000  0.000000000    -0.220627236 -0.000000000 -0.000000000
     0.000000000  0.000000000 -4.881387223    -0.000000000 -0.000000000 -0.204859798
     0.000000000 -5.494198729  0.000000000    -0.000000000 -0.182010162 -0.000000000
  length of vectors
     4.532531977  4.881387223  5.494198729     0.220627236  0.204859798  0.182010162

VASP's OUTCAR for TiO2 (Pbcn), relaxed in r2SCAN+D4
  FREE ENERGIE OF THE ION-ELECTRON SYSTEM (eV)
  ---------------------------------------------------
  free  energy   TOTEN  =      -149.90298204 eV
  energy  without entropy=     -149.90298204  energy(sigma->0) =     -149.90298204
  Edisp (eV):   -1.01801
  in kB     -11.62391   -11.45909   -11.60725     0.00000     0.00000     0.00000
  external pressure =      -11.56 kB  Pullay stress =        0.00 kB
 VOLUME and BASIS-vectors are now :
 -----------------------------------------------------------------------------
  energy-cutoff  :      600.00
  volume of cell :      121.71
      direct lattice vectors                 reciprocal lattice vectors
    -4.534810904  0.000000000  0.000000000    -0.220516361  0.000000000  0.000000000
     0.000000000  0.000000000 -4.882768871     0.000000000  0.000000000 -0.204801830
     0.000000000 -5.496719391  0.000000000     0.000000000 -0.181926696  0.000000000
  length of vectors
     4.534810904  4.882768871  5.496719391     0.220516361  0.204801830  0.181926696

VASP's OUTCAR for TiO2 (Pbcn), relaxed in r2SCAN+rVV10
  FREE ENERGIE OF THE ION-ELECTRON SYSTEM (eV)
  ---------------------------------------------------
  free  energy   TOTEN  =      -146.45327282 eV
  energy  without entropy=     -146.45327282  energy(sigma->0) =     -146.45327282
  in kB     -11.90297   -11.64358   -11.94025     0.00000     0.00000     0.00000
  external pressure =      -11.83 kB  Pullay stress =        0.00 kB
 VOLUME and BASIS-vectors are now :
 -----------------------------------------------------------------------------
  energy-cutoff  :      600.00
  volume of cell :      121.78
      direct lattice vectors                 reciprocal lattice vectors
    -4.534556551  0.000000000  0.000000000    -0.220528731 -0.000000000 -0.000000000
     0.000000000  0.000000000 -4.885295876    -0.000000000 -0.000000000 -0.204695893
     0.000000000 -5.497159740  0.000000000    -0.000000000 -0.181912123 -0.000000000
  length of vectors
     4.534556551  4.885295876  5.497159740     0.220528731  0.204695893  0.181912123

VASP's OUTCAR for TiO2 (I4_1/amd), relaxed in r2SCAN+D3(BJ)
  FREE ENERGIE OF THE ION-ELECTRON SYSTEM (eV)
  ---------------------------------------------------
  free  energy   TOTEN  =       -75.13649565 eV
  energy  without entropy=      -75.13649565  energy(sigma->0) =      -75.13649565
 Edisp (eV)   -0.64808
  in kB     -11.20353   -11.20353   -10.67018     0.00000     0.00000     0.00000
  external pressure =      -11.03 kB  Pullay stress =        0.00 kB
 VOLUME and BASIS-vectors are now :
 -----------------------------------------------------------------------------
  energy-cutoff  :      600.00
  volume of cell :       67.83
      direct lattice vectors                 reciprocal lattice vectors
     0.000000000 -3.772064235  0.000000000     0.000000000 -0.265106832  0.104880110
    -3.772064235  0.000000000  0.000000000    -0.265106832 -0.000000000 -0.104880110
     1.886032118 -1.886032118 -4.767348176    -0.000000000 -0.000000000 -0.209760220
  length of vectors
     3.772064235  3.772064235  5.462768797     0.285099053  0.285099053  0.209760220

VASP's OUTCAR for TiO2 (I4_1/amd), relaxed in r2SCAN+D4
  FREE ENERGIE OF THE ION-ELECTRON SYSTEM (eV)
  ---------------------------------------------------
  free  energy   TOTEN  =       -74.94847750 eV
  energy  without entropy=      -74.94847750  energy(sigma->0) =      -74.94847750
  Edisp (eV):   -0.45930
  in kB     -11.31922   -11.31922   -10.41504     0.00000     0.00000     0.00000
  external pressure =      -11.02 kB  Pullay stress =        0.00 kB
 VOLUME and BASIS-vectors are now :
 -----------------------------------------------------------------------------
  energy-cutoff  :      600.00
  volume of cell :       67.92
      direct lattice vectors                 reciprocal lattice vectors
     0.000000000 -3.770653130  0.000000000     0.000000000 -0.265206044  0.104658272
    -3.770653130  0.000000000  0.000000000    -0.265206044  0.000000000 -0.104658272
     1.885326565 -1.885326565 -4.777453229     0.000000000  0.000000000 -0.209316544
  length of vectors
     3.770653130  3.770653130  5.471103350     0.285109803  0.285109803  0.209316544

VASP's OUTCAR for TiO2 (I4_1/amd), relaxed in r2SCAN+rVV10
  FREE ENERGIE OF THE ION-ELECTRON SYSTEM (eV)
  ---------------------------------------------------
  free  energy   TOTEN  =       -73.18216037 eV
  energy  without entropy=      -73.18216037  energy(sigma->0) =      -73.18216037
  in kB     -11.08112   -11.08112    -9.35400     0.00000     0.00000    -0.00000
  external pressure =      -10.51 kB  Pullay stress =        0.00 kB
 VOLUME and BASIS-vectors are now :
 -----------------------------------------------------------------------------
  energy-cutoff  :      600.00
  volume of cell :       67.89
      direct lattice vectors                 reciprocal lattice vectors
    -0.000000000 -3.775550602  0.000000000    -0.000000000 -0.264862031  0.104987180
    -3.775550602  0.000000000 -0.000000000    -0.264862031  0.000000000 -0.104987180
     1.887775301 -1.887775301 -4.762486234     0.000000000 -0.000000000 -0.209974360
  length of vectors
     3.775550602  3.775550602  5.459731340     0.284910869  0.284910869  0.209974360

VASP's OUTCAR for TiV2O7, relaxed in r2SCAN+D3(BJ)
  FREE ENERGIE OF THE ION-ELECTRON SYSTEM (eV)
  ---------------------------------------------------
  free  energy   TOTEN  =      -471.19709403 eV
  energy  without entropy=     -471.19709403  energy(sigma->0) =     -471.19709403
 Edisp (eV)   -2.65686
  in kB      -8.65796    -8.65796    -8.65796     0.00000     0.00000     0.00000
  external pressure =       -8.66 kB  Pullay stress =        0.00 kB
 VOLUME and BASIS-vectors are now :
 -----------------------------------------------------------------------------
  energy-cutoff  :      600.00
  volume of cell :      622.31
      direct lattice vectors                 reciprocal lattice vectors
     8.537588906 -0.000000000  0.000000000     0.117129088  0.000000000  0.000000000
     0.000000000  8.537588906  0.000000000     0.000000000  0.117129088 -0.000000000
     0.000000000  0.000000000  8.537588906    -0.000000000  0.000000000  0.117129088
  length of vectors
     8.537588906  8.537588906  8.537588906     0.117129088  0.117129088  0.117129088

VASP's OUTCAR for TiV2O7, relaxed in r2SCAN+D4
  FREE ENERGIE OF THE ION-ELECTRON SYSTEM (eV)
  ---------------------------------------------------
  free  energy   TOTEN  =      -470.79964418 eV
  energy  without entropy=     -470.79964418  energy(sigma->0) =     -470.79964418
  Edisp (eV):   -2.25419
  in kB      -8.55877    -8.55877    -8.55877     0.00000    -0.00000     0.00000
  external pressure =       -8.56 kB  Pullay stress =        0.00 kB
 VOLUME and BASIS-vectors are now :
 -----------------------------------------------------------------------------
  energy-cutoff  :      600.00
  volume of cell :      623.23
      direct lattice vectors                 reciprocal lattice vectors
     8.541782385 -0.000000000  0.000000000     0.117071585  0.000000000  0.000000000
     0.000000000  8.541782385  0.000000000     0.000000000  0.117071585 -0.000000000
     0.000000000  0.000000000  8.541782385    -0.000000000  0.000000000  0.117071585
  length of vectors
     8.541782385  8.541782385  8.541782385     0.117071585  0.117071585  0.117071585

VASP's OUTCAR for TiV2O7, relaxed in r2SCAN+rVV10
  FREE ENERGIE OF THE ION-ELECTRON SYSTEM (eV)
  ---------------------------------------------------
  free  energy   TOTEN  =      -458.15982497 eV
  energy  without entropy=     -458.15982497  energy(sigma->0) =     -458.15982497
  in kB      -7.73938    -7.73938    -7.73938     0.00000     0.00000    -0.00000
  external pressure =       -7.74 kB  Pullay stress =        0.00 kB
 VOLUME and BASIS-vectors are now :
 -----------------------------------------------------------------------------
  energy-cutoff  :      600.00
  volume of cell :      619.78
      direct lattice vectors                 reciprocal lattice vectors
     8.526007707  0.000000000  0.000000000     0.117288189  0.000000000  0.000000000
     0.000000000  8.526007707  0.000000000     0.000000000  0.117288189  0.000000000
     0.000000000  0.000000000  8.526007707     0.000000000  0.000000000  0.117288189
  length of vectors
     8.526007707  8.526007707  8.526007707     0.117288189  0.117288189  0.117288189
